# Excerpts of the magnetic runs: CsRbTlCoCl6 (part 2 of 3)

These runs are our DFT code's, and start from VASP's structure. Unless another functional is named they are based on r²SCAN, with a Hubbard U where the polymorph has one.

The nominal charges in CsRbTlCoCl6 are Cs +1, Rb +1, Tl +1, Co +3 and Cl -1.

Our DFT code, the lowest of the runs with spin–orbit coupling, polymorph S383. Some moments turned over in this run, so it isn't in the order that it started in. Fully relativistic potentials give this energy a zero of its own.
  R²SCAN+U gives a shell that isn't half full too little orbital moment, in an f shell by several times, so its orbital and total
  moments here are unreliable
Magnetization: |M| = 0.0000 μB,  M = (+0.0000, +0.0000, -0.0000) μB
E sigma→0 (E₀):  -256132.354014 eV
--- Hubbard shell moments (per corrected site; Tr N in electrons; μ in μ_B) ---
  shell 0 (Co): Tr N=7.2355  μ_S=(-0.0001, +0.0001, +2.7352)  μ_L=(-0.0020, +0.0021, +0.0937)  μ=(-0.0020, +0.0022, +2.8289)
  shell 1 (Co): Tr N=7.2336  μ_S=(+0.0001, +0.0000, +2.7367)  μ_L=(+0.0018, +0.0005, +0.0980)  μ=(+0.0019, +0.0005, +2.8347)
  shell 2 (Co): Tr N=7.2314  μ_S=(-0.0000, -0.0001, +2.7485)  μ_L=(-0.0004, +0.0005, +0.0987)  μ=(-0.0004, +0.0004, +2.8472)
  shell 3 (Co): Tr N=7.2215  μ_S=(-0.0000, -0.0000, +2.7562)  μ_L=(-0.0008, -0.0016, +0.0967)  μ=(-0.0008, -0.0016, +2.8529)
  shell 4 (Co): Tr N=7.2355  μ_S=(+0.0001, -0.0001, -2.7352)  μ_L=(+0.0020, -0.0021, -0.0937)  μ=(+0.0020, -0.0022, -2.8289)
  (the other shells' lines are left out)

Our DFT code, high-frequency dielectric tensor by linear response in HSE06, polymorph S383, and the hybrid's share of exact exchange
  2.839    0.001   -0.003
  0.001    2.792   -0.001
 -0.003   -0.001    2.844
3 / trace = 3 / 8.475 = 0.354
Our DFT code warned that the k-mesh looks too coarse for this response.

On the structure relaxed in r2SCAN+EpsX+D4, polymorph S383 (80 atoms, P1, 30.945 Å³ an atom). The gaps are between the points of a coarse k-mesh, and so are upper limits
method and order                E (eV)         gap (eV)  net moment (μB)  moments (μB)
r2SCAN+EpsX+D4, lowest order    -256517.27531  4.713     0.0              Co +2.67,-2.68,+2.75,+2.74,-2.67,+2.68,-2.75,-2.74
r2SCAN+EpsX+D4, parallel spins  -256517.26556  4.622     24.0             Co +2.68,+2.68,+2.75,+2.74,+2.68,+2.68,+2.75,+2.74
HSE06+D4, lowest order          -256116.17142  3.022     0.0              Co +2.59,-2.59,+2.67,+2.66,-2.59,+2.59,-2.67,-2.66

The lowest order's own cell after that relaxation, and its moments over 0.3 μB, polymorph S383
a =   0.0288  12.6326  -0.0197  (Å; length 12.633)
b = -14.5476  -0.0101   0.0042  (Å; length 14.548)
c =  -7.0455   4.1840  13.4664  (Å; length 15.764)
element  fractional position   moment (μB)
Co       0.0168 0.9561 0.5558  +2.67
Co       0.8911 0.8580 0.8451  -2.68
Co       0.5270 0.7757 0.4815  +2.75
Co       0.5777 0.8927 0.2479  +2.74
Co       0.0168 0.4561 0.5558  -2.67
Co       0.8911 0.3580 0.8451  +2.68
Co       0.5270 0.2757 0.4815  -2.75
Co       0.5777 0.3927 0.2479  -2.74

Starting structure, polymorph S432 (state S659), as r²SCAN+rVV10 relaxed it
atoms  volume (Å³ an atom)
40     30.266

Our DFT code, linear response in r²SCAN+U, polymorph S432, in a first state, with U in = Co 4.0 eV, cell repeated 1×1×1
Crystal: 40 atoms, lattice volume = 1210.629 Å³
Co (atom 24 and its equivalents): n₀ = 7.2447, χ₀ = -0.0748 eV⁻¹, χ = -0.0572 eV⁻¹, U = 4.121 eV
Co (atom 25 and its equivalents): n₀ = 7.2484, χ₀ = -0.0794 eV⁻¹, χ = -0.0596 eV⁻¹, U = 4.192 eV
Co (atom 26 and its equivalents): n₀ = 7.2529, χ₀ = -0.0816 eV⁻¹, χ = -0.0610 eV⁻¹, U = 4.149 eV
Co (atom 27 and its equivalents): n₀ = 7.2612, χ₀ = -0.0841 eV⁻¹, χ = -0.0621 eV⁻¹, U = 4.217 eV

Our DFT code, linear response in r²SCAN+U, polymorph S432, in the lowest state of the search below, with U in = Co 4.17 eV, cell repeated 1×1×1
Crystal: 40 atoms, lattice volume = 1210.629 Å³
Co (atom 24 and its equivalents): n₀ = 7.2412, χ₀ = -0.0754 eV⁻¹, χ = -0.0574 eV⁻¹, U = 4.172 eV
Co (atom 25 and its equivalents): n₀ = 7.2422, χ₀ = -0.0767 eV⁻¹, χ = -0.0581 eV⁻¹, U = 4.173 eV
Co (atom 26 and its equivalents): n₀ = 7.2484, χ₀ = -0.0796 eV⁻¹, χ = -0.0599 eV⁻¹, U = 4.138 eV
Co (atom 27 and its equivalents): n₀ = 7.2566, χ₀ = -0.0820 eV⁻¹, χ = -0.0610 eV⁻¹, U = 4.211 eV

U by element, polymorph S432. The U used comes from the state before the last search, as the mean over that element's sites, and the last column is how far it moves when recalculated in that search's lowest state
element  U used (eV)  from             change (eV)
Co       4.17         linear response  0.0

Occupation-matrix control in r²SCAN+U, polymorph S432, Co with 7 electrons: 12 of 12 starts converged (the shell has 10 high-spin fillings), and the lowest 10 are listed
start                            above lowest (eV an ion)  gap (eV)  moments (μB)
↑ z2 xz yz x2-y2 xy, ↓ x2-y2 xy  0.0000                    1.02      Co |m| 2.61 to 2.69
↑ z2 xz yz x2-y2 xy, ↓ xz x2-y2  0.0012                    1.01      Co |m| 2.61 to 2.69
↑ z2 xz yz x2-y2 xy, ↓ z2 xy     0.4615                    0.91      Co |m| 2.64 to 2.73
↑ z2 xz yz x2-y2 xy, ↓ z2 yz     0.4817                    0.79      Co |m| 2.64 to 2.73
↑ z2 xz yz x2-y2 xy, ↓ yz x2-y2  0.4817                    0.79      Co |m| 2.64 to 2.73
↑ z2 xz yz x2-y2 xy, ↓ z2 xz     0.4922                    0.81      Co |m| 2.64 to 2.73
↑ z2 xz yz x2-y2 xy, ↓ yz xy     0.5468                    1.03      Co |m| 2.66 to 2.68
↑ z2 xz yz x2-y2 xy, ↓ xz xy     0.5583                    0.98      Co |m| 2.66 to 2.68
↑ z2 xz yz x2-y2 xy, ↓ xz yz     0.5734                    1.03      Co |m| 2.66 to 2.68
↑ z2 xz yz x2-y2 xy, ↓ z2 x2-y2  0.6629                    0.91      Co |m| 2.61 to 2.78

Our DFT code, U-ramping in r²SCAN+U, polymorph S432 (some columns)
ramp step   1: up U = 0.0000 eV  F+E_penalty+E_count = -128282.31948794 eV  (n_scf = 50, accepted)
ramp step   2: up U = 0.2500 eV  F+E_penalty+E_count = -128282.12299732 eV  (n_scf = 22, accepted)
ramp step   3: up U = 0.5000 eV  F+E_penalty+E_count = -128281.93122798 eV  (n_scf = 23, accepted)
ramp step   4: up U = 1.0000 eV  F+E_penalty+E_count = -128281.56102131 eV  (n_scf = 27, accepted)
ramp step   5: up U = 1.5000 eV  F+E_penalty+E_count = -128281.20759950 eV  (n_scf = 27, accepted)
ramp step   6: up U = 2.2500 eV  F+E_penalty+E_count = -128280.70704034 eV  (n_scf = 31, accepted)
ramp step   7: up U = 3.0000 eV  F+E_penalty+E_count = -128280.23995660 eV  (n_scf = 30, accepted)
ramp step   8: up U = 3.7500 eV  F+E_penalty+E_count = -128279.80440831 eV  (n_scf = 31, accepted)
ramp step   9: up U = 4.1700 eV  F+E_penalty+E_count = -128279.57360304 eV  (n_scf = 26, accepted)

The routes to the ground state at that U, polymorph S432. Each is named for its start, which the run is free to leave. The fillings tried have the nominal charge's count of electrons, or one within an electron of it. Where none of them beat the state that the search began with, an element's lowest filling is that state's
route                          E (eV)         gap (eV)  moments (μB)
lowest of all                  -128279.5736   1.017     Co +2.69,+2.68,+2.62,+2.61
each element's lowest filling  -128279.5736   1.017     Co +2.69,+2.68,+2.62,+2.61
Our code's search              -128279.56315  1.013     Co +2.69,+2.68,-2.61,+2.61
U-ramping                      -128279.5736   1.017     Co +2.69,+2.68,+2.62,+2.61

Unlike fillings after relaxation of the cell and atoms in r²SCAN+U+D4, polymorph S432. The spin orders are calculated on filling 1
state      atoms  volume (Å³ an atom)  space group  E (eV)         gap (eV)  moments (μB)
filling 1  40     31.469               P1           -128282.39156  1.139     Co +2.71,+2.70,+2.65,+2.64
filling 2  40     31.292               P1           -128282.36719  1.115     Co +2.72,+2.70,+2.65,+2.64
filling 3  40     31.005               P1           -128278.38084  1.094     Co +0.94,+0.94,+0.92,+0.92

The same in HSE06+D4, polymorph S432
state      E (eV)         gap (eV)  moments (μB)
filling 1  -128058.1101   1.69      Co +2.68,+2.66,+2.61,+2.60
filling 2  -128058.07426  1.668     Co +2.68,+2.66,+2.61,+2.60
filling 3  -128053.82812  1.565     Co +0.91,+0.90,+0.90,+0.90

The primitive cell to which the supercells and wavevectors below refer, and its spins, polymorph S432
a =   7.3033  -0.0088   0.0046  (Å; length 7.303)
b =   3.6083   6.4833   0.0048  (Å; length 7.420)
c =   0.2408   3.8242  26.5683  (Å; length 26.843)
element  fractional position   moment (μB)
Co       0.7431 0.5217 0.2336  +2.71
Co       0.7160 0.5926 0.1154  +2.70
Co       0.2003 0.4481 0.7183  +2.65
Co       0.1877 0.7002 0.5849  +2.64

Collinear spin orders in r²SCAN+U, polymorph S432: the lowest 14 of 36, each against parallel spins in its own supercell (rows of the matrix on the primitive cell)
supercell    spins     above parallel (meV a primitive cell)  gap (eV)
101/011/002  uuuddddu  -3.430                                 1.25
110/020/001  uududdud  -3.422                                 1.25
110/020/001  uuuddddu  -3.413                                 1.25
101/011/002  uududdud  -3.401                                 1.25
101/010/002  uududdud  -3.347                                 1.26
200/010/001  uuuddddu  -3.341                                 1.26
200/010/001  uududdud  -3.336                                 1.25
101/010/002  uuuddddu  -3.331                                 1.25
100/020/001  uuuddddu  -3.320                                 1.25
100/020/001  uududdud  -3.304                                 1.25
100/010/001  uudu      -3.100                                 1.14
100/010/002  uuuddddu  -3.094                                 1.14
100/010/001  uuud      -3.072                                 1.14
101/011/002  udduduud  -2.871                                 1.26

The order that is called the lowest from here on, polymorph S432
uuuddddu in 101/011/002

Heisenberg fit, E = −Σ J s·s′ over pairs of unit spins within 11.75 Å, polymorph S432: 36 orders, rms energy 2.384 meV, rms miss of an order that is left out 0.035 meV
pair   distance (Å)  pairs a cell  J (meV)         error (meV)
Co–Co  3.14–3.14     1             0.259           0.006
Co–Co  3.80–3.80     1             -1.508          0.006
Co–Co  7.02–7.02     1             0.004           0.006
Co–Co  7.30–7.30     4             -0.028          0.002
Co–Co  7.42–7.51     9             -0.013          0.001
Co–Co  7.84–7.92     2             -0.004          0.004
Co–Co  7.98–8.07     3             -0.006          0.003
Co–Co  8.10–8.11     2             -0.003          0.003
Co–Co  8.89–8.90     2             not determined
Co–Co  9.47–9.47     1             not determined
Co–Co  10.15–10.22   2             not determined
Co–Co  10.45–10.45   1             not determined
Co–Co  11.22–11.22   1             not determined
Co–Co  11.32–11.32   1             not determined
Co–Co  11.69–11.69   1             not determined

Our DFT code, HSE06, polymorph S432, the lowest order, run in supercell 101/011/002
Crystal: 80 atoms, lattice volume = 2517.513 Å³
Magnetization: 0.0000 μB (360.0000 up, 360.0000 down)
Absolute magnetization: 24.3065 μB (∫|ρ↑−ρ↓|, with the PAW one-centre terms)
E sigma→0 (E₀):  -256103.302249 eV

Our DFT code, HSE06, polymorph S432, a rival (uududdud in 101/011/002), run in supercell 101/011/002
Crystal: 80 atoms, lattice volume = 2517.513 Å³
Magnetization: 0.0000 μB (360.0000 up, 360.0000 down)
Absolute magnetization: 24.3078 μB (∫|ρ↑−ρ↓|, with the PAW one-centre terms)
E sigma→0 (E₀):  -256103.302188 eV

That rival above the lowest order, polymorph S432. It is the closest among the orders that fit one supercell with the lowest, kept their moments before the hybrid and differ from it in the fitted pairs' alignments. The hybrid's difference is rounded to a hundredth of a meV
functional  meV a primitive cell
r²SCAN+U    0.029
HSE06       0.030
other orders that lie below that rival in r²SCAN+U and weren't run in HSE06: 2, the nearest within 0.009 meV of the lowest

Classical Monte Carlo on the fitted couplings, without anisotropy, polymorph S432. Those that aren't determined keep the damped fit's own values. The order parameter m is the root of the spins' share in their strongest wavevector, and the other columns are the largest cell's. χ is from the net moment's mean square with nothing subtracted, so in a cell with a net moment it grows with the cell
T (K)  m, 512 spins  m, 1152 spins  m, 4096 spins  C (k_B a spin)  χ (μB/T a spin)  net moment / saturation  wavevector
0.128  0.593         0.460          0.300          1.06            0.895            0.004                    0.5 0.5 0
0.169  0.433         0.313          0.233          1.26            1.01             0.005                    0.5 0.5 0.25
0.225  0.315         0.267          0.166          1.19            0.945            0.005                    0.438 0.625 0.75
0.298  0.281         0.212          0.123          0.70            1.03             0.006                    0.438 0.625 0.5
0.395  0.243         0.184          0.107          0.74            0.928            0.007                    0.438 0.562 0

Peaks in that Monte Carlo, polymorph S432
spins  peak of m's variance (K)  maximum of smoothed C (K)  its height (k_B a spin)
512    0.14                      0.128                      1.20
1152   0.13                      0.158                      1.22
4096   0.16                      0.158                      1.24
peak of m's variance for 8 sets of couplings drawn from the fit's errors, each cooled through half as many temperatures, 512 spins (K): 0.15, 0.19, 0.15, 0.16, 0.17, 0.2, 0.27, 0.3
their standard deviation (K): 0.06
m at the lowest temperature (0.128 K), from the smallest cell to the largest: 0.593, 0.460, 0.300
the largest cell's strongest wavevector at the 4 temperatures below the peak: 0.5 0.5 0 at 1; 0.438 0.625 0.25 at 1; 0.438 0.625 0.75 at 1; 0.438 0.625 0.5 at 1
its highest m there: 0.300, too low to establish an order with one wavevector

The lowest order after its own relaxation in r²SCAN+U+D4, polymorph S432. A supercell has its own k-mesh, so this energy doesn't compare with the primitive cell's
state         atoms  volume (Å³ an atom)  space group  E (eV)         gap (eV)  moments (μB)
lowest order  80     31.459               P1           -256564.76884  1.229     Co +2.71,+2.70,+2.64,-2.64,-2.71,-2.70,-2.64,+2.64



Our DFT code, the lowest of the runs with spin–orbit coupling, polymorph S432. Fully relativistic potentials give this energy a zero of its own.
  R²SCAN+U gives a shell that isn't half full too little orbital moment, in an f shell by several times, so its orbital and total
  moments here are unreliable
Magnetization: |M| = 0.0000 μB,  M = (+0.0000, +0.0000, +0.0000) μB
E sigma→0 (E₀):  -256132.299957 eV
--- Hubbard shell moments (per corrected site; Tr N in electrons; μ in μ_B) ---
  shell 0 (Co): Tr N=7.2281  μ_S=(+1.9458, +1.9458, +0.0001)  μ_L=(+0.0680, +0.0641, +0.0014)  μ=(+2.0138, +2.0099, +0.0015)
  shell 1 (Co): Tr N=7.2260  μ_S=(+1.9451, +1.9450, +0.0000)  μ_L=(+0.0709, +0.0703, +0.0001)  μ=(+2.0159, +2.0154, +0.0001)
  shell 2 (Co): Tr N=7.2314  μ_S=(+1.9367, +1.9366, +0.0000)  μ_L=(+0.0730, +0.0701, +0.0014)  μ=(+2.0096, +2.0067, +0.0015)
  shell 3 (Co): Tr N=7.2396  μ_S=(-1.9296, -1.9296, -0.0000)  μ_L=(-0.0705, -0.0715, -0.0014)  μ=(-2.0001, -2.0012, -0.0014)
  shell 4 (Co): Tr N=7.2281  μ_S=(-1.9458, -1.9458, -0.0001)  μ_L=(-0.0680, -0.0641, -0.0014)  μ=(-2.0138, -2.0099, -0.0015)
  (the other shells' lines are left out)

Our DFT code, high-frequency dielectric tensor by linear response in HSE06, polymorph S432, and the hybrid's share of exact exchange
  2.831    0.011   -0.009
  0.011    2.840    0.032
 -0.009    0.032    2.968
3 / trace = 3 / 8.639 = 0.347
Our DFT code warned that the k-mesh looks too coarse for this response.


The lowest order's own cell after that relaxation, and its moments over 0.3 μB, polymorph S432
a =  -3.6788   6.4509   0.0038  (Å; length 7.426)
b = -10.8491  -6.4249  -0.0260  (Å; length 12.609)
c =  -3.3241  -2.6112  26.4914  (Å; length 26.827)
element  fractional position   moment (μB)
Co       0.5058 0.7507 0.2336  +2.74
Co       0.4957 0.7870 0.1158  +2.73
Co       0.9847 0.8153 0.7186  +2.68
Co       0.0433 0.7644 0.5849  -2.67
Co       0.0058 0.2507 0.2336  -2.74
Co       0.9957 0.2870 0.1158  -2.73
Co       0.4847 0.3153 0.7186  -2.68
Co       0.5433 0.2644 0.5849  +2.67

Starting structure, polymorph S452, as r²SCAN+rVV10 relaxed it
atoms  volume (Å³ an atom)
40     29.461

Our DFT code, linear response in r²SCAN+U, polymorph S452, in a first state, with U in = Co 4.0 eV, cell repeated 1×1×1
Crystal: 40 atoms, lattice volume = 1178.441 Å³
Co (atom 24 and its equivalents): n₀ = 7.2586, χ₀ = -0.0826 eV⁻¹, χ = -0.0612 eV⁻¹, U = 4.234 eV
Co (atom 25 and its equivalents): n₀ = 7.2363, χ₀ = -0.0755 eV⁻¹, χ = -0.0575 eV⁻¹, U = 4.151 eV
Co (atom 26 and its equivalents): n₀ = 7.2476, χ₀ = -0.0768 eV⁻¹, χ = -0.0582 eV⁻¹, U = 4.158 eV
Co (atom 27 and its equivalents): n₀ = 7.2410, χ₀ = -0.0761 eV⁻¹, χ = -0.0578 eV⁻¹, U = 4.153 eV

Our DFT code, linear response in r²SCAN+U, polymorph S452, in the lowest state of the search below, with U in = Co 4.17 eV, cell repeated 1×1×1
Crystal: 40 atoms, lattice volume = 1178.441 Å³
Co (atom 24 and its equivalents): n₀ = 7.2541, χ₀ = -0.0806 eV⁻¹, χ = -0.0601 eV⁻¹, U = 4.229 eV
Co (atom 25 and its equivalents): n₀ = 7.2324, χ₀ = -0.0733 eV⁻¹, χ = -0.0563 eV⁻¹, U = 4.132 eV
Co (atom 26 and its equivalents): n₀ = 7.2403, χ₀ = -0.0726 eV⁻¹, χ = -0.0560 eV⁻¹, U = 4.096 eV
Co (atom 27 and its equivalents): n₀ = 7.2357, χ₀ = -0.0743 eV⁻¹, χ = -0.0568 eV⁻¹, U = 4.156 eV

U by element, polymorph S452. The U used comes from the state before the last search, as the mean over that element's sites, and the last column is how far it moves when recalculated in that search's lowest state
element  U used (eV)  from             change (eV)
Co       4.17         linear response  -0.02

Occupation-matrix control in r²SCAN+U, polymorph S452, Co with 7 electrons: 12 of 12 starts converged (the shell has 10 high-spin fillings), and the lowest 10 are listed
start                            above lowest (eV an ion)  gap (eV)  moments (μB)
↑ z2 xz yz x2-y2 xy, ↓ x2-y2 xy  0.0000                    1.60      Co |m| 2.61 to 2.70
↑ z2 xz yz x2-y2 xy, ↓ xz yz     0.3607                    1.53      Co |m| 2.65 to 2.69
↑ z2 xz yz x2-y2 xy, ↓ xz xy     0.3678                    1.54      Co |m| 2.66 to 2.69
↑ z2 xz yz x2-y2 xy, ↓ yz xy     0.3857                    1.67      Co |m| 2.66 to 2.69
↑ z2 xz yz x2-y2 xy, ↓ z2 xz     0.5189                    1.31      Co |m| 2.64 to 2.74
↑ z2 xz yz x2-y2 xy, ↓ xz x2-y2  0.5191                    1.31      Co |m| 2.64 to 2.74
↑ z2 xz yz x2-y2 xy, ↓ yz x2-y2  0.5495                    1.25      Co |m| 2.64 to 2.74
↑ z2 xz yz x2-y2 xy, ↓ z2 yz     0.5496                    1.25      Co |m| 2.64 to 2.74
↑ z2 xz yz x2-y2 xy, ↓ z2 xy     0.5613                    1.24      Co |m| 2.65 to 2.75
↑ xz yz x2-y2 xy, ↓ xz yz xy     0.9463                    1.58      Co |m| 0.92 to 0.94

The routes to the ground state at that U, polymorph S452. Each is named for its start, which the run is free to leave. The fillings tried have the nominal charge's count of electrons, or one within an electron of it. Where none of them beat the state that the search began with, an element's lowest filling is that state's
route                          E (eV)         gap (eV)  moments (μB)
lowest of all                  -128279.53468  1.6       Co +2.61,+2.69,+2.70,+2.69
each element's lowest filling  -128279.53468  1.6       Co +2.61,+2.69,+2.70,+2.69
Our code's search              -128279.50628  1.588     Co +2.61,+2.69,+2.70,+2.69
U-ramping                      not converged            none

Unlike fillings after relaxation of the cell and atoms in r²SCAN+U+D4, polymorph S452. The spin orders are calculated on filling 1
state      atoms  volume (Å³ an atom)  space group  E (eV)         gap (eV)  moments (μB)
filling 1  40     30.603               P1           -128282.34197  1.689     Co +2.64,+2.71,+2.72,+2.71
filling 2  40     30.313               P1           -128278.55456  1.72      Co +0.92,+0.94,+0.96,+0.95

The same in HSE06+D4, polymorph S452
state      E (eV)         gap (eV)  moments (μB)
filling 1  -128057.94025  2.35      Co +2.60,+2.68,+2.69,+2.68
filling 2  -128054.122    2.342     Co +0.90,+0.91,+0.92,+0.92

The primitive cell to which the supercells and wavevectors below refer, and its spins, polymorph S452
a =   7.3574  -0.0118   0.0195  (Å; length 7.357)
b =   0.1911  13.1400  -0.0575  (Å; length 13.141)
c =   0.6444   4.0763  12.6453  (Å; length 13.302)
element  fractional position   moment (μB)
Co       0.9286 0.4831 0.5049  +2.64
Co       0.4953 0.0922 0.2649  +2.71
Co       0.4957 0.9922 0.5134  +2.72
Co       0.5166 0.9100 0.7608  +2.71

Collinear spin orders in r²SCAN+U, polymorph S452: the lowest 14 of 38, each against parallel spins in its own supercell (rows of the matrix on the primitive cell)
supercell    spins     above parallel (meV a primitive cell)  gap (eV)
100/010/002  uududdud  -10.486                                1.89
100/010/002  ududdudu  -10.436                                1.89
110/020/001  udduduud  -10.423                                1.85
110/020/001  uuuddddu  -10.386                                1.85
100/011/002  uuuddddu  -10.267                                1.89
100/011/002  udduduud  -10.239                                1.89
200/010/001  ududdudu  -10.193                                1.85
200/010/001  uududdud  -10.184                                1.85
101/010/002  ududdudu  -9.635                                 1.82
100/020/001  uuuddddu  -9.628                                 1.76
101/010/002  uududdud  -9.619                                 1.82
101/011/002  udduduud  -9.428                                 1.81
100/010/001  uudu      -9.419                                 1.73
101/011/002  uuuddddu  -9.376                                 1.81

The order that is called the lowest from here on, polymorph S452
uududdud in 100/010/002

Heisenberg fit, E = −Σ J s·s′ over pairs of unit spins within 8.5 Å, polymorph S452: 38 orders, rms energy 7.196 meV, rms miss of an order that is left out 0.536 meV
pair   distance (Å)  pairs a cell  J (meV)         error (meV)
Co–Co  3.15–3.17     2             -2.409          0.041
Co–Co  6.31–6.31     1             -0.138          0.064
Co–Co  7.20–7.20     1             not determined
Co–Co  7.36–7.36     4             -0.017          0.016
Co–Co  7.40–7.40     1             not determined
Co–Co  7.61–7.62     2             not determined
Co–Co  7.72–7.72     1             not determined
Co–Co  7.77–7.77     1             not determined
Co–Co  7.84–7.84     1             not determined
Co–Co  7.87–7.87     2             not determined
Co–Co  7.90–7.90     1             not determined
Co–Co  7.96–7.96     1             not determined
Co–Co  8.15–8.15     1             not determined
Co–Co  8.28–8.28     1             not determined
Co–Co  8.33–8.33     1             not determined
Co–Co  8.49–8.49     1             not determined

Our DFT code, HSE06, polymorph S452, the lowest order, run in supercell 100/010/002
Crystal: 80 atoms, lattice volume = 2448.213 Å³
Magnetization: 0.0000 μB (360.0000 up, 360.0000 down)
Absolute magnetization: 24.1275 μB (∫|ρ↑−ρ↓|, with the PAW one-centre terms)
E sigma→0 (E₀):  -256102.832273 eV

Our DFT code, HSE06, polymorph S452, a rival (ududdudu in 100/010/002), run in supercell 100/010/002
Crystal: 80 atoms, lattice volume = 2448.213 Å³
Magnetization: 0.0000 μB (360.0000 up, 360.0000 down)
Absolute magnetization: 24.1297 μB (∫|ρ↑−ρ↓|, with the PAW one-centre terms)
E sigma→0 (E₀):  -256102.832338 eV




The lowest order after its own relaxation in r²SCAN+U+D4, polymorph S452. A supercell has its own k-mesh, so this energy doesn't compare with the primitive cell's
state         atoms  volume (Å³ an atom)  space group  E (eV)        gap (eV)  moments (μB)
lowest order  80     30.603               P1           -256564.7057  1.862     Co +2.64,+2.71,-2.72,+2.71,-2.64,-2.71,+2.72,-2.71



Our DFT code, the lowest of the runs with spin–orbit coupling, polymorph S452. Fully relativistic potentials give this energy a zero of its own.
  R²SCAN+U gives a shell that isn't half full too little orbital moment, in an f shell by several times, so its orbital and total
  moments here are unreliable
Magnetization: |M| = 0.0000 μB,  M = (-0.0000, +0.0000, -0.0000) μB
E sigma→0 (E₀):  -256132.231087 eV
--- Hubbard shell moments (per corrected site; Tr N in electrons; μ in μ_B) ---
  shell 0 (Co): Tr N=7.2369  μ_S=(+1.9636, -1.4517, +1.2278)  μ_L=(+0.0711, -0.0533, +0.0466)  μ=(+2.0347, -1.5050, +1.2744)
  shell 1 (Co): Tr N=7.2196  μ_S=(+1.9814, -1.4649, +1.2389)  μ_L=(+0.0700, -0.0541, +0.0438)  μ=(+2.0514, -1.5189, +1.2827)
  shell 2 (Co): Tr N=7.2279  μ_S=(-1.9773, +1.4618, -1.2364)  μ_L=(-0.0673, +0.0483, -0.0443)  μ=(-2.0445, +1.5101, -1.2807)
  shell 3 (Co): Tr N=7.2227  μ_S=(+1.9786, -1.4628, +1.2372)  μ_L=(+0.0670, -0.0533, +0.0444)  μ=(+2.0456, -1.5161, +1.2816)
  shell 4 (Co): Tr N=7.2369  μ_S=(-1.9636, +1.4517, -1.2278)  μ_L=(-0.0711, +0.0533, -0.0466)  μ=(-2.0347, +1.5050, -1.2744)
  (the other shells' lines are left out)

Our DFT code, high-frequency dielectric tensor by linear response in HSE06, polymorph S452, and the hybrid's share of exact exchange
  2.878   -0.006    0.026
 -0.006    2.862   -0.003
  0.026   -0.003    2.954
3 / trace = 3 / 8.694 = 0.345
Our DFT code warned that the k-mesh looks too coarse for this response.

On the structure relaxed in r2SCAN+EpsX+D4, polymorph S452 (80 atoms, P1, 30.177 Å³ an atom). The gaps are between the points of a coarse k-mesh, and so are upper limits
method and order                E (eV)         gap (eV)  net moment (μB)  moments (μB)
r2SCAN+EpsX+D4, lowest order    -256518.4633   4.344     0.0              Co +2.67,+2.74,-2.75,+2.74,-2.67,-2.74,+2.75,-2.74
r2SCAN+EpsX+D4, parallel spins  -256518.43805  4.171     24.0             Co +2.67,+2.74,+2.75,+2.74,+2.67,+2.74,+2.75,+2.74
HSE06+D4, lowest order          -256115.97136  2.74      0.0              Co +2.59,+2.67,-2.68,+2.67,-2.59,-2.67,+2.68,-2.67

The lowest order's own cell after that relaxation, and its moments over 0.3 μB, polymorph S452
a =   7.3060  -0.0213   0.0149  (Å; length 7.306)
b =   0.1728  13.0904  -0.0766  (Å; length 13.092)
c =   1.0809  -5.0068  25.2735  (Å; length 25.787)
element  fractional position   moment (μB)
Co       0.9292 0.7359 0.2525  +2.67
Co       0.4953 0.2252 0.1332  +2.74
Co       0.4954 0.2490 0.2567  -2.75
Co       0.5157 0.2895 0.3799  +2.74
Co       0.9292 0.2359 0.7525  -2.67
Co       0.4953 0.7252 0.6332  -2.74
Co       0.4954 0.7490 0.7567  +2.75
Co       0.5157 0.7895 0.8799  -2.74

Starting structure, polymorph S465, as r²SCAN+rVV10 relaxed it
atoms  volume (Å³ an atom)
40     29.770

Our DFT code, linear response in r²SCAN+U, polymorph S465, in a first state, with U in = Co 4.0 eV, cell repeated 1×1×1
Crystal: 40 atoms, lattice volume = 1190.788 Å³
Co (atom 24 and its equivalents): n₀ = 7.2371, χ₀ = -0.0757 eV⁻¹, χ = -0.0576 eV⁻¹, U = 4.134 eV
Co (atom 25 and its equivalents): n₀ = 7.2582, χ₀ = -0.0825 eV⁻¹, χ = -0.0611 eV⁻¹, U = 4.238 eV
Co (atom 26 and its equivalents): n₀ = 7.2470, χ₀ = -0.0751 eV⁻¹, χ = -0.0575 eV⁻¹, U = 4.086 eV
Co (atom 27 and its equivalents): n₀ = 7.2404, χ₀ = -0.0761 eV⁻¹, χ = -0.0579 eV⁻¹, U = 4.141 eV

Our DFT code, linear response in r²SCAN+U, polymorph S465, in the lowest state of the search below, with U in = Co 4.15 eV, cell repeated 1×1×1
Crystal: 40 atoms, lattice volume = 1190.788 Å³
Co (atom 24 and its equivalents): n₀ = 7.2296, χ₀ = -0.0733 eV⁻¹, χ = -0.0563 eV⁻¹, U = 4.126 eV
Co (atom 25 and its equivalents): n₀ = 7.2542, χ₀ = -0.0806 eV⁻¹, χ = -0.0601 eV⁻¹, U = 4.233 eV
Co (atom 26 and its equivalents): n₀ = 7.2412, χ₀ = -0.0732 eV⁻¹, χ = -0.0563 eV⁻¹, U = 4.110 eV
Co (atom 27 and its equivalents): n₀ = 7.2353, χ₀ = -0.0743 eV⁻¹, χ = -0.0568 eV⁻¹, U = 4.145 eV

U by element, polymorph S465. The U used comes from the state before the last search, as the mean over that element's sites, and the last column is how far it moves when recalculated in that search's lowest state
element  U used (eV)  from             change (eV)
Co       4.15         linear response  0.0

Occupation-matrix control in r²SCAN+U, polymorph S465, Co with 7 electrons: 12 of 12 starts converged (the shell has 10 high-spin fillings), and the lowest 10 are listed
start                            above lowest (eV an ion)  gap (eV)  moments (μB)
↑ z2 xz yz x2-y2 xy, ↓ x2-y2 xy  0.0000                    1.58      Co |m| 2.61 to 2.70
↑ z2 xz yz x2-y2 xy, ↓ xz yz     0.3525                    1.51      Co |m| 2.65 to 2.69
↑ z2 xz yz x2-y2 xy, ↓ xz xy     0.3792                    1.51      Co |m| 2.66 to 2.69
↑ z2 xz yz x2-y2 xy, ↓ yz xy     0.4019                    1.66      Co |m| 2.67 to 2.69
↑ z2 xz yz x2-y2 xy, ↓ z2 xz     0.5290                    1.29      Co |m| 2.64 to 2.75
↑ z2 xz yz x2-y2 xy, ↓ xz x2-y2  0.5291                    1.29      Co |m| 2.64 to 2.75
↑ z2 xz yz x2-y2 xy, ↓ yz x2-y2  0.5506                    1.22      Co |m| 2.64 to 2.74
↑ z2 xz yz x2-y2 xy, ↓ z2 yz     0.5507                    1.22      Co |m| 2.64 to 2.74
↑ z2 xz yz x2-y2 xy, ↓ z2 xy     0.5521                    1.22      Co |m| 2.65 to 2.74
↑ z2 xz yz xy, ↓ xz yz xy        0.9623                    1.45      Co |m| 0.91 to 0.93

Our DFT code, U-ramping in r²SCAN+U, polymorph S465 (some columns)
ramp step   1: up U = 0.0000 eV  F+E_penalty+E_count = -128282.21019784 eV  (n_scf = 69, accepted)
ramp step   2: up U = 0.2500 eV  F+E_penalty+E_count = -128282.02050037 eV  (n_scf = 27, accepted)
ramp step   3: up U = 0.5000 eV  F+E_penalty+E_count = -128281.83558341 eV  (n_scf = 28, accepted)
ramp step   4: up U = 1.0000 eV  F+E_penalty+E_count = -128281.47905109 eV  (n_scf = 34, accepted)
ramp step   5: up U = 1.5000 eV  F+E_penalty+E_count = -128281.13903909 eV  (n_scf = 33, accepted)
ramp step   6: up U = 2.2500 eV  F+E_penalty+E_count = -128280.65777969 eV  (n_scf = 36, accepted)
ramp step   7: up U = 3.0000 eV  F+E_penalty+E_count = -128280.20882788 eV  (n_scf = 37, accepted)
ramp step   8: up U = 3.7500 eV  F+E_penalty+E_count = -128279.79018091 eV  (n_scf = 39, accepted)
ramp step   9: up U = 4.1500 eV  F+E_penalty+E_count = -128279.57867495 eV  (n_scf = 31, accepted)

The routes to the ground state at that U, polymorph S465. Each is named for its start, which the run is free to leave. The fillings tried have the nominal charge's count of electrons, or one within an electron of it. Where none of them beat the state that the search began with, an element's lowest filling is that state's
route                          E (eV)         gap (eV)  moments (μB)
lowest of all                  -128279.60524  1.566     Co +2.70,-2.61,-2.70,+2.70
each element's lowest filling  -128279.60213  1.575     Co +2.70,+2.61,+2.70,+2.70
Our code's search              -128279.60524  1.566     Co +2.70,-2.61,-2.70,+2.70
U-ramping                      -128279.57867  1.576     Co +2.69,+2.61,+2.70,+2.70

Unlike fillings after relaxation of the cell and atoms in r²SCAN+U+D4, polymorph S465. The spin orders are calculated on filling 1
state      atoms  volume (Å³ an atom)  space group  E (eV)         gap (eV)  moments (μB)
filling 1  40     30.766               P1           -128282.35147  1.66      Co +2.71,+2.64,+2.72,+2.71
filling 2  40     30.74                P1           -128282.30485  1.713     Co +2.70,+2.64,+2.72,+2.71
filling 3  40     30.504               P1           -128278.54472  1.528     Co +0.94,+0.92,+0.95,+0.96

The same in HSE06+D4, polymorph S465
state      E (eV)         gap (eV)  moments (μB)
filling 1  -128057.93925  2.326     Co +2.68,+2.60,+2.69,+2.68
filling 2  -128057.89524  2.383     Co +2.67,+2.60,+2.68,+2.68
filling 3  -128054.08163  2.114     Co +0.90,+0.91,+0.92,+0.92

The primitive cell to which the supercells and wavevectors below refer, and its spins, polymorph S465
a =   7.3396  -0.0094   0.0094  (Å; length 7.340)
b =   0.1544  13.1110  -0.0421  (Å; length 13.112)
c =   0.6552   4.2169  12.7757  (Å; length 13.470)
element  fractional position   moment (μB)
Co       0.0112 0.4215 0.7518  +2.71
Co       0.5824 0.0202 0.5153  +2.64
Co       0.0127 0.5148 0.5039  +2.72
Co       0.9898 0.5946 0.2573  +2.71

Collinear spin orders in r²SCAN+U, polymorph S465: the lowest 14 of 35, each against parallel spins in its own supercell (rows of the matrix on the primitive cell)
supercell    spins     above parallel (meV a primitive cell)  gap (eV)
110/020/001  uudddduu  -7.344                                 1.80
100/010/002  udduduud  -7.321                                 1.86
110/020/001  udddduuu  -7.284                                 1.80
100/011/002  udduduud  -7.105                                 1.86
200/010/001  udddduuu  -7.061                                 1.80
101/010/002  uudddduu  -6.687                                 1.78
101/010/002  udddduuu  -6.676                                 1.78
100/020/001  udduduud  -6.609                                 1.73
100/020/001  uududdud  -6.595                                 1.73
101/011/002  uudddduu  -6.464                                 1.77
101/011/002  udddduuu  -6.399                                 1.77
100/010/001  uudu      -6.359                                 1.70
100/010/001  uddu      -6.320                                 1.70
101/011/002  uududdud  -5.147                                 1.80

The order that is called the lowest from here on, polymorph S465
udduduud in 100/010/002
It lies 0.023 meV a primitive cell above uudddduu in 110/020/001, and is taken because a near-tie goes to the earlier supercell in a fixed list, and to parallel spins.
